# A shear to the peak of the stress for S248: BaZn3Au5

Its self-consistent runs, the preliminary ones and those for corrections included. Energies and band edges depend on the cutoff and k-points, and different programs and functionals share no zero
| Program | Functional | Cutoff (eV) | Cell | Å³/atom | k-points | Energy (eV) | Pressure (GPa) | Largest force (eV/Å) |
| --- | --- | --- | --- | --- | --- | --- | --- | --- |
| Our DFT code | r2scan+rvv10 | 500 | Ba2Au10Zn6 | 20.105 | 58 | −163484.18229 | −0.009 | 0.0032 |
| Our DFT code | r2scan+rvv10 | 500 | Ba2Au10Zn6 | 20.105 | 136 | −163484.18092 | 0.016 | 0.0252 |
| Our DFT code | r2scan+rvv10 | 500 | Ba2Au10Zn6 | 20.105 | 102 | −163484.17653 | 0.015 | 0.0013 |
| Our DFT code | r2scan+rvv10 | 500 | Ba2Au10Zn6 | 20.306 | 102 | −163484.16572 | −0.870 | 0.0008 |
| Our DFT code | r2scan+rvv10 | 500 | Ba2Au10Zn6 | 20.306 | 102 | −163484.16940 | −0.856 | 0.0003 |
| Our DFT code | r2scan+rvv10 | 500 | Ba2Au10Zn6 | 20.306 | 102 | −163484.15625 | −0.942 | 0.0012 |
| Our DFT code | r2scan+rvv10 | 500 | Ba2Au10Zn6 | 20.105 | 102 | −163484.17046 | 0.046 | 0.0014 |
| Our DFT code | r2scan+rvv10 | 500 | Ba2Au10Zn6 | 20.105 | 102 | −163484.17794 | −0.015 | 0.0015 |
| Our DFT code | r2scan+rvv10 | 500 | Ba2Au10Zn6 | 20.111 | 102 | −163484.18030 | 0.007 | 0.0004 |
| Our DFT code | r2scan+rvv10 | 500 | Ba2Au10Zn6 | 20.112 | 102 | −163484.18030 | −0.001 | 0.0004 |
| Our DFT code | r2scan+rvv10 | 500 | Ba2Au10Zn6 | 20.127 | 102 | −163484.10695 | −0.034 | 0.0012 |
| Our DFT code | r2scan+rvv10 | 500 | Ba2Au10Zn6 | 20.125 | 102 | −163484.11725 | −0.019 | 0.0019 |
| Our DFT code | r2scan+rvv10 | 500 | Ba2Au10Zn6 | 20.121 | 102 | −163484.11746 | 0.006 | 0.0022 |
| Our DFT code | r2scan+rvv10 | 500 | Ba2Au10Zn6 | 20.123 | 102 | −163484.11755 | 0.009 | 0.0018 |
| Our DFT code | r2scan+rvv10 | 500 | Ba2Au10Zn6 | 20.172 | 102 | −163484.11070 | 0.024 | 0.0013 |
| Our DFT code | r2scan+rvv10 | 500 | Ba2Au10Zn6 | 20.128 | 102 | −163484.11762 | 0.003 | 0.0007 |
| Our DFT code | r2scan+rvv10 | 500 | Ba2Au10Zn6 | 20.135 | 102 | −163483.93452 | 0.112 | 0.0006 |
| Our DFT code | r2scan+rvv10 | 500 | Ba2Au10Zn6 | 20.136 | 102 | −163483.94083 | 0.015 | 0.0005 |
| Our DFT code | r2scan+rvv10 | 500 | Ba2Au10Zn6 | 20.144 | 102 | −163483.94059 | 0.009 | 0.0013 |
| Our DFT code | r2scan+rvv10 | 500 | Ba2Au10Zn6 | 20.146 | 102 | −163483.94039 | 0.009 | 0.0014 |
| Our DFT code | r2scan+rvv10 | 500 | Ba2Au10Zn6 | 20.148 | 102 | −163483.94026 | 0.002 | 0.0025 |
| Our DFT code | r2scan+rvv10 | 500 | Ba2Au10Zn6 | 20.160 | 102 | −163483.62413 | 0.072 | 0.0023 |
| Our DFT code | r2scan+rvv10 | 500 | Ba2Au10Zn6 | 20.167 | 102 | −163483.63022 | 0.003 | 0.0020 |
| Our DFT code | r2scan+rvv10 | 500 | Ba2Au10Zn6 | 20.161 | 102 | −163483.63099 | −0.005 | 0.0015 |
| Our DFT code | r2scan+rvv10 | 500 | Ba2Au10Zn6 | 20.172 | 102 | −163483.19786 | 0.128 | 0.0027 |
| Our DFT code | r2scan+rvv10 | 500 | Ba2Au10Zn6 | 20.201 | 102 | −163483.19668 | 0.005 | 0.0071 |
| Our DFT code | r2scan+rvv10 | 500 | Ba2Au10Zn6 | 20.201 | 102 | −163483.20128 | 0.001 | 0.0032 |
| Our DFT code | r2scan+rvv10 | 500 | Ba2Au10Zn6 | 20.240 | 102 | −163482.69140 | 0.259 | 0.0026 |
| Our DFT code | r2scan+rvv10 | 500 | Ba2Au10Zn6 | 20.315 | 102 | −163482.69987 | 0.364 | 0.0032 |
| Our DFT code | r2scan+rvv10 | 500 | Ba2Au10Zn6 | 20.479 | 102 | −163482.69323 | −0.001 | 0.0077 |
| Our DFT code | r2scan+rvv10 | 500 | Ba2Au10Zn6 | 20.442 | 102 | −163482.70645 | 0.108 | 0.0116 |
| Our DFT code | r2scan+rvv10 | 500 | Ba2Au10Zn6 | 20.422 | 102 | −163482.70725 | 0.157 | 0.0064 |
| Our DFT code | r2scan+rvv10 | 500 | Ba2Au10Zn6 | 20.422 | 102 | −163482.70541 | 0.207 | 0.0034 |
| Our DFT code | r2scan+rvv10 | 500 | Ba2Au10Zn6 | 20.473 | 102 | −163482.69875 | 0.139 | 0.0081 |
| Our DFT code | r2scan+rvv10 | 500 | Ba2Au10Zn6 | 20.530 | 102 | −163482.69362 | −0.041 | 0.0106 |
| Our DFT code | r2scan+rvv10 | 500 | Ba2Au10Zn6 | 20.517 | 102 | −163482.69594 | 0.003 | 0.0019 |
| Our DFT code | r2scan+rvv10 | 500 | Ba2Au10Zn6 | 20.518 | 102 | −163482.69504 | 0.002 | 0.0110 |
| Our DFT code | r2scan+rvv10 | 500 | Ba2Au10Zn6 | 20.517 | 102 | −163482.69557 | 0.003 | 0.0071 |
| Our DFT code | r2scan+rvv10 | 500 | Ba2Au10Zn6 | 20.181 | 102 | −163483.42905 | −0.018 | 0.0055 |
| Our DFT code | r2scan+rvv10 | 500 | Ba2Au10Zn6 | 20.176 | 102 | −163483.42882 | −0.006 | 0.0078 |
| Our DFT code | r2scan+rvv10 | 500 | Ba2Au10Zn6 | 20.220 | 102 | −163482.95251 | 0.072 | 0.0043 |
| Our DFT code | r2scan+rvv10 | 500 | Ba2Au10Zn6 | 20.238 | 102 | −163482.95512 | 0.002 | 0.0028 |
| Our DFT code | r2scan+rvv10 | 500 | Ba2Au10Zn6 | 20.219 | 102 | −163483.08007 | −0.012 | 0.0082 |
| Our DFT code | r2scan+rvv10 | 500 | Ba2Au10Zn6 | 20.257 | 102 | −163482.82740 | 0.022 | 0.0106 |
| Our DFT code | r2scan+rvv10 | 500 | Ba2Au10Zn6 | 20.262 | 102 | −163482.82587 | 0.008 | 0.0026 |
